# The study of a defect for F1-2: Na2Li2TiSiF12

Its self-consistent runs, the preliminary ones and those for corrections included. Energies and band edges depend on the cutoff and k-points, and different programs and functionals share no zero. A gap that is reported also takes in k-points off these meshes
| Program | Functional | Cutoff (eV) | Cell | Å³/atom | k-points | Energy (eV) | Band edges on its mesh (eV) | Pressure (GPa) | Largest force (eV/Å) |
| --- | --- | --- | --- | --- | --- | --- | --- | --- | --- |
| Our DFT code | r2scan+rvv10 | 500 | Na2Li2Ti1Si1F12 | 11.313 | 20 | −16268.45106 | 0.1913 5.5621 | 0.101 | 0.0513 |
| Our DFT code | r2scan+rvv10 | 500 | Na2Li2Ti1Si1F12 | 11.352 | 20 | −16268.45189 | 0.1665 5.5251 | 0.008 | 0.0031 |
| Our DFT code | r2scan+rvv10 | 500 | Na2Li2Ti1Si1F12 | 11.352 | 68 | −16268.45206 | 0.1665 5.5251 | 0.008 | 0.0031 |
| Our DFT code | r2scan (the frozen core as stored) | 500 | Na2Li2Ti1Si1F12 | 11.352 | 20 | −16274.85861 | 0.1664 5.5238 | 0.821 | 0.0423 |
| Our DFT code | r2scan (the frozen core as stored) | 500 | Na2Li2Ti1Si1F12 | 11.352 | 68 | −16274.85878 | 0.1664 5.5238 | 0.821 | 0.0424 |
| Our DFT code | r2scan (the frozen core as stored) | 500 | Na2Li2Ti1Si1F12 | 11.352 | 68 | −16274.85878 | 0.1664 5.5238 |  |  |
| Our DFT code | hse06 (the frozen core as stored) | 500 | Na2Li2Ti1Si1F12 | 11.352 | 16 | −16240.66323 | −0.9461 6.1269 |  |  |
| Our DFT code | r2scan (the frozen core as stored) | 500 | Na2Li2Ti1Si1F12 | 11.352 | 38 | −16274.85875 | 0.1664 5.5238 | 0.821 | 0.0424 |
| VASP | r2scan | 420 | Na2Li2Ti1Si1F12 | 11.352 | 38 | −132.24014 |  | −4.803 | 0.1800 |
| VASP | r2scan+rvv10 | 420 | Na2Li2Ti1Si1F12 | 11.352 | 38 | −128.28019 |  | −5.694 | 0.1996 |
| Our DFT code | r2scan | 500 | Na2Li2Ti1Si1F12 | 11.352 | 20 | −16274.86378 | 0.1684 5.5276 | 0.880 | 0.0250 |
| Our DFT code | r2scan | 500 | Na2Li2Ti1Si1F12 | 11.352 | 68 | −16274.86395 | 0.1684 5.5276 | 0.880 | 0.0251 |
| Our DFT code | r2scan | 500 | Na2Li2Ti1Si1F12 | 11.352 | 20 | −16274.86378 | 0.1684 5.5276 |  |  |
| VASP | r2scan+rvv10 | 420 | Li1 | 21.007 | 104 | −2.31585 |  | 0.018 | 0.0000 |
| VASP | r2scan+rvv10 | 420 | Mg2 | 22.578 | 105 | −8.04282 |  | −0.419 | 0.0000 |
| VASP | r2scan+rvv10 | 420 | Na1 | 37.656 | 56 | −3.27982 |  | −0.263 | 0.0000 |
| VASP | r2scan+rvv10 | 420 | Si2 | 20.168 | 22 | −17.40455 |  | −0.678 | 0.0000 |
| VASP | r2scan+rvv10 | 420 | Ti2 | 17.303 | 120 | −25.39404 |  | −0.766 | 0.0000 |
| Our DFT code | r2scan+rvv10 (spin) | 500 | Li4Ti2F12 | 10.523 | 12 | −15568.72002 | 0.7942 5.9062 | −0.861 | 0.0405 |
| Our DFT code | r2scan+rvv10 | 500 | Li4Ti2F12 | 10.369 | 9 | −15568.72988 | 0.9413 6.0545 | 0.032 | 0.0311 |
| Our DFT code | r2scan+rvv10 | 500 | Li4Ti2F12 | 10.369 | 30 | −15568.72994 | 0.9413 6.0544 | 0.032 | 0.0312 |
| Our DFT code | r2scan+rvv10 (spin) | 500 | Li2Ti1F6 | 10.036 | 19 | −7784.38403 | 1.1370 6.3862 | −0.994 | 0.0177 |
| Our DFT code | r2scan+rvv10 | 500 | Li2Ti1F6 | 9.883 | 14 | −7784.38878 | 1.3101 6.5374 | −0.013 | 0.0086 |
| Our DFT code | r2scan+rvv10 | 500 | Li2Ti1F6 | 9.883 | 70 | −7784.38881 | 1.3101 6.5322 | −0.013 | 0.0086 |
| Our DFT code | r2scan+rvv10 (spin) | 500 | Mg2F4 | 10.794 | 24 | −7101.04069 | 1.8489 9.8710 | −0.503 | 0.0111 |
| Our DFT code | r2scan+rvv10 | 500 | Mg2F4 | 10.754 | 18 | −7101.04111 | 1.8852 9.9327 | −0.095 | 0.0041 |
| Our DFT code | r2scan+rvv10 | 500 | Mg2F4 | 10.754 | 70 | −7101.04113 | 1.8852 9.9327 | −0.094 | 0.0041 |
| Our DFT code | r2scan+rvv10 (spin) | 500 | Ti2F6 | 14.868 | 42 | −9875.37555 | 5.2065 5.2343 | 0.171 | 0.0404 |
| Our DFT code | r2scan+rvv10 (spin) | 500 | Ti2F6 | 14.868 | 63 | −9875.37569 | 5.2016 5.2370 | 0.179 | 0.0411 |
| Our DFT code | r2scan+rvv10 | 420 | Ti2F6 | 14.868 | 106 | −9874.74439 |  | −2.055 | 0.6408 |
| Our DFT code | r2scan+rvv10 (spin) | 420 | Ti2F6 | 14.868 | 106 | −9875.35296 | 5.2146 5.2389 | 0.202 | 0.0418 |
| Our DFT code | r2scan+rvv10 (spin) | 420 | Ti2F6 | 14.868 | 106 | −9875.27081 | 5.1993 5.5215 | 0.555 | 0.1341 |
| Our DFT code | r2scan+rvv10 (spin) | 420 | Ti4F12 | 14.868 | 46 | −19750.66332 | 5.1883 5.4863 | 0.284 | 0.0890 |
| Our DFT code | r2scan+rvv10 (spin) | 420 | Ti2F6 | 14.868 | 91 | −9875.35299 | 5.2189 5.2378 | 0.200 | 0.0427 |
| Our DFT code | r2scan+rvv10 (spin) | 420 | Ti4F12 | 14.868 | 46 | −19750.67582 | 5.1467 5.4453 | 0.221 | 0.0844 |
| Our DFT code | r2scan+rvv10 (spin) | 420 | Ti2F6 | 14.868 | 91 | −9875.35294 | 5.2189 5.2382 | 0.201 | 0.0425 |
| Our DFT code | r2scan+rvv10 (spin) | 420 | Ti4F12 | 14.868 | 46 | −19750.61920 | 5.1571 5.4231 | 0.203 | 0.2351 |
| Our DFT code | r2scan+rvv10 (spin) | 420 | Ti2F6 | 14.868 | 91 | −9875.35297 | 5.2151 5.2390 | 0.202 | 0.0413 |
| Our DFT code | r2scan+rvv10 (spin) | 420 | Ti4F12 | 14.868 | 46 | −19750.59101 | 5.2351 5.5103 | 0.433 | 0.1375 |
| Our DFT code | r2scan+rvv10 (spin) | 500 | Ti2F6 | 14.868 | 365 | −9875.37551 | 5.2137 5.2381 | 0.185 | 0.0428 |
| Our DFT code | r2scan+rvv10 (spin) | 500 | Li2Ti2F8 | 10.799 | 18 | −11910.88135 | 6.4901 7.1249 | 0.446 | 1.2477 |
| Our DFT code | r2scan+rvv10 (spin) | 500 | Li2Ti2F8 | 10.601 | 18 | −11911.06006 | 6.7523 7.5770 | −0.018 | 0.0197 |
| Our DFT code | r2scan+rvv10 (spin) | 500 | Li2Ti2F8 | 10.762 | 18 | −11911.04440 | 6.8282 7.3370 | 0.051 | 0.0185 |
| Our DFT code | r2scan+rvv10 | 500 | Li2Ti2F8 | 10.601 | 63 | −11911.06012 | 6.7645 7.5769 | −0.018 | 0.0198 |
| Our DFT code | r2scan+rvv10 (spin) | 420 | Li2Ti2F8 | 10.601 | 24 | −11911.11603 | 6.4717 7.5714 | 1.038 | 1.0272 |
| Our DFT code | r2scan+rvv10 | 420 | Li2Ti2F8 | 10.601 | 24 | −11911.03178 | 6.7653 7.5774 | 0.001 | 0.0207 |
| Our DFT code | r2scan+rvv10 (spin) | 420 | Li4Ti4F16 | 10.601 | 16 | −23822.23198 | 6.4724 7.5713 | 1.038 | 1.0270 |
| Our DFT code | r2scan+rvv10 (spin) | 420 | Li4Ti4F16 | 10.601 | 20 | −23822.23206 | 6.4688 7.5703 | 1.038 | 1.0269 |
| Our DFT code | r2scan+rvv10 | 420 | Li2Ti2F8 | 10.601 | 26 | −11911.03179 | 6.7625 7.5774 | 0.000 | 0.0206 |
| Our DFT code | r2scan+rvv10 (spin) | 420 | Li4Ti4F16 | 10.601 | 13 | −23822.22653 | 6.5016 7.5754 | 1.043 | 0.9535 |
| Our DFT code | r2scan+rvv10 (spin) | 500 | Li2Ti2F8 | 10.879 | 16 | −11911.49588 | 6.5096 7.7785 | 0.005 | 0.0048 |
| Our DFT code | r2scan+rvv10 (spin) | 500 | Li4Ti4F16 | 10.898 | 8 | −23822.98197 | 6.5126 7.7881 | −0.037 | 0.0220 |
| Our DFT code | r2scan+rvv10 (spin) | 420 | Li2Ti2F8 | 10.799 | 34 | −11910.85280 | 6.4906 7.1250 | 0.463 | 1.2491 |
| Our DFT code | r2scan+rvv10 (spin) | 420 | Li2Ti2F8 | 10.799 | 34 | −11911.01078 | 6.1719 7.2625 | −0.126 | 1.5759 |
| Our DFT code | r2scan+rvv10 (spin) | 420 | Li4Ti4F16 | 10.799 | 20 | −23821.70623 | 6.4222 7.1388 | 0.463 | 1.2492 |
| Our DFT code | r2scan+rvv10 (spin) | 500 | Li2Ti2F8 | 10.880 | 14 | −11911.49598 | 6.4918 7.7788 | −0.001 | 0.0085 |
| Our DFT code | r2scan+rvv10 (spin) | 500 | Li2Ti2F8 | 10.880 | 16 | −11911.49589 | 6.5088 7.7772 | −0.000 | 0.0085 |
| Our DFT code | r2scan+rvv10 (spin) | 420 | Li2Ti2F8 | 10.879 | 36 | −11911.44734 | 6.6813 7.7206 | 0.152 | 0.1189 |
| Our DFT code | r2scan+rvv10 (spin) | 420 | Li2Ti2F8 | 10.879 | 36 | −11911.46742 | 6.5112 7.7795 | 0.024 | 0.0020 |
| Our DFT code | r2scan+rvv10 (spin) | 420 | Li4Ti4F16 | 10.879 | 18 | −23822.91558 | 6.5697 7.7926 | 0.085 | 0.1469 |
| Our DFT code | r2scan+rvv10 (spin) | 500 | Na4Ti4F16 | 13.132 | 12 | −28954.55565 | 6.2713 7.0416 | 0.108 | 0.1830 |
| Our DFT code | r2scan+rvv10 (spin) | 500 | Na4Ti4F16 | 12.911 | 12 | −28954.65561 | 6.3300 7.1934 | −0.007 | 0.0015 |
| Our DFT code | r2scan+rvv10 (spin) | 500 | Na4Ti4F16 | 12.911 | 38 | −28954.65572 | 6.3300 7.1934 | −0.007 | 0.0015 |
| Our DFT code | r2scan+rvv10 | 420 | Na4Ti4F16 | 12.911 | 16 | −28952.41993 |  | −1.150 | 0.1830 |
| Our DFT code | r2scan+rvv10 (spin) | 420 | Na4Ti4F16 | 12.911 | 16 | −28954.59537 | 6.3315 7.1937 | 0.006 | 0.0019 |
| Our DFT code | r2scan+rvv10 (spin) | 420 | Na4Ti4F16 | 12.911 | 16 | −28954.61234 | 6.0382 7.2111 | −0.041 | 0.0413 |
| Our DFT code | r2scan+rvv10 (spin) | 420 | Na4Ti4F16 | 12.911 | 16 | −28954.59536 | 6.3307 7.2212 | 0.006 | 0.0019 |
| Our DFT code | r2scan+rvv10 (spin) | 500 | Na4Ti4F16 | 12.911 | 33 | −28954.67268 | 6.0403 7.2109 | −0.054 | 0.0420 |
| Our DFT code | r2scan+rvv10 (spin) | 500 | Ti4Si4 | 14.847 | 24 | −12575.53998 |  | −1.666 | 0.0672 |
| Our DFT code | r2scan+rvv10 | 500 | Ti4Si4 | 14.651 | 30 | −12575.58032 |  | 0.045 | 0.0106 |
| Our DFT code | r2scan+rvv10 (spin) | 420 | Ti4Si4 | 14.651 | 60 | −12575.57448 |  | 0.041 | 0.0547 |
| Our DFT code | r2scan+rvv10 | 420 | Ti4Si4 | 14.651 | 60 | −12575.57448 |  | 0.042 | 0.0573 |
| Our DFT code | r2scan+rvv10 | 500 | Ti4Si4 | 14.651 | 144 | −12575.58044 |  | 0.058 | 0.0429 |
| Our DFT code | r2scan+rvv10 (spin) | 420 | Ti4Si4 | 14.651 | 60 | −12575.40243 |  | 0.413 | 0.0498 |
| Our DFT code | r2scan+rvv10 (spin) | 500 | Ti20Si16 | 15.118 | 6 | −60320.93114 |  | −1.138 | 0.1423 |
| Our DFT code | r2scan+rvv10 | 500 | Ti20Si16 | 15.002 | 9 | −60320.97491 |  | 0.023 | 0.0123 |
| Our DFT code | r2scan+rvv10 (spin) | 420 | Ti20Si16 | 15.002 | 15 | −60320.94637 |  | −0.021 | 0.0365 |
| Our DFT code | r2scan+rvv10 | 420 | Ti20Si16 | 15.002 | 15 | −60320.94636 |  | −0.022 | 0.0365 |
| Our DFT code | r2scan+rvv10 | 500 | Ti20Si16 | 15.002 | 30 | −60320.99700 |  | −0.000 | 0.0302 |
| Our DFT code | r2scan+rvv10 (spin) | 500 | Li1F1 | 8.176 | 29 | −1017.90117 | 0.3582 10.3410 | −3.029 | 0.0000 |
| Our DFT code | r2scan+rvv10 | 500 | Li1F1 | 7.834 | 20 | −1017.90763 | 0.7061 11.0966 | 0.110 | 0.0000 |
| Our DFT code | r2scan+rvv10 | 500 | Li1F1 | 7.834 | 84 | −1017.90765 | 0.7061 11.0966 | 0.112 | 0.0000 |
